# Phonons of S477 in DFT: Al5Bi2Cl21

Calculated with VASP (r²SCAN+rVV10) and phonopy.

## The displacements

| Run | Atom | Displacement (Å) | Energy above the undisplaced cell (meV) | Restoring force over displacement (eV/Å²) | Electronic steps |
| --- | --- | --- | --- | --- | --- |
| 1 | Al 1 | −0.0107 −0.0169 0.0000 | 2.94 | 14.169 | 11 |
| 2 | Al 1 | −0.0065 0.0107 0.0156 | 3.59 | 17.428 | 10 |
| 3 | Al 1 | −0.0137 0.0033 −0.0142 | 2.92 | 14.138 | 10 |
| 4 | Al 3 | −0.0107 −0.0169 0.0000 | 2.66 | 12.867 | 11 |
| 5 | Al 3 | −0.0065 0.0107 0.0156 | 3.87 | 20.597 | 11 |
| 6 | Al 3 | −0.0137 0.0033 −0.0142 | 3.42 | 16.904 | 10 |
| 7 | Al 5 | −0.0107 −0.0169 0.0000 | 2.67 | 13.126 | 11 |
| 8 | Al 5 | −0.0065 0.0107 0.0156 | 3.97 | 20.239 | 11 |
| 9 | Al 5 | −0.0137 0.0033 −0.0142 | 3.31 | 15.709 | 11 |
| 10 | Al 7 | −0.0107 −0.0169 0.0000 | 2.45 | 13.244 | 11 |
| 11 | Al 7 | −0.0065 0.0107 0.0156 | 4.12 | 20.623 | 10 |
| 12 | Al 7 | −0.0137 0.0033 −0.0142 | 2.43 | 12.656 | 11 |
| 13 | Al 9 | −0.0107 −0.0169 0.0000 | 3.50 | 18.037 | 10 |
| 14 | Al 9 | −0.0065 0.0107 0.0156 | 3.50 | 17.703 | 11 |
| 15 | Al 9 | −0.0137 0.0033 −0.0142 | 2.55 | 12.544 | 11 |
| 16 | Cl 11 | −0.0107 −0.0169 0.0000 | 1.21 | 6.643 | 11 |
| 17 | Cl 11 | −0.0065 0.0107 0.0156 | 0.44 | 1.827 | 11 |
| 18 | Cl 11 | −0.0137 0.0033 −0.0142 | 1.38 | 7.237 | 11 |
| 19 | Cl 13 | −0.0107 −0.0169 0.0000 | 0.20 | 1.151 | 11 |
| 20 | Cl 13 | −0.0065 0.0107 0.0156 | 2.99 | 15.352 | 11 |
| 21 | Cl 13 | −0.0137 0.0033 −0.0142 | 0.33 | 1.508 | 11 |
| 22 | Cl 15 | −0.0107 −0.0169 0.0000 | 0.75 | 4.066 | 11 |
| 23 | Cl 15 | −0.0065 0.0107 0.0156 | 2.25 | 11.091 | 10 |
| 24 | Cl 15 | −0.0137 0.0033 −0.0142 | 0.32 | 1.642 | 11 |
| 25 | Cl 17 | −0.0107 −0.0169 0.0000 | 1.70 | 8.800 | 10 |
| 26 | Cl 17 | −0.0065 0.0107 0.0156 | 1.91 | 9.431 | 11 |
| 27 | Cl 17 | −0.0137 0.0033 −0.0142 | 1.16 | 5.484 | 10 |
| 28 | Cl 19 | −0.0107 −0.0169 0.0000 | 0.43 | 2.140 | 11 |
| 29 | Cl 19 | −0.0065 0.0107 0.0156 | 2.61 | 12.205 | 11 |
| 30 | Cl 19 | −0.0137 0.0033 −0.0142 | 0.40 | 1.188 | 11 |
| 31 | Cl 21 | −0.0107 −0.0169 0.0000 | 1.24 | 5.245 | 11 |
| 32 | Cl 21 | −0.0065 0.0107 0.0156 | 0.15 | 3.026 | 11 |
| 33 | Cl 21 | −0.0137 0.0033 −0.0142 | 2.58 | 10.977 | 11 |
| 34 | Cl 23 | −0.0107 −0.0169 0.0000 | 1.47 | 7.185 | 11 |
| 35 | Cl 23 | −0.0065 0.0107 0.0156 | 0.52 | 2.456 | 11 |
| 36 | Cl 23 | −0.0137 0.0033 −0.0142 | 1.68 | 8.530 | 11 |
| 37 | Cl 25 | −0.0107 −0.0169 0.0000 | 0.76 | 5.279 | 11 |
| 38 | Cl 25 | −0.0065 0.0107 0.0156 | 1.52 | 4.543 | 11 |
| 39 | Cl 25 | −0.0137 0.0033 −0.0142 | 1.23 | 8.306 | 11 |
| 40 | Cl 27 | −0.0107 −0.0169 0.0000 | 1.64 | 7.973 | 11 |
| 41 | Cl 27 | −0.0065 0.0107 0.0156 | 1.57 | 8.185 | 11 |
| 42 | Cl 27 | −0.0137 0.0033 −0.0142 | 1.23 | 5.952 | 11 |
| 43 | Cl 29 | −0.0107 −0.0169 0.0000 | 0.52 | 3.181 | 11 |
| 44 | Cl 29 | −0.0065 0.0107 0.0156 | 1.46 | 6.840 | 11 |
| 45 | Cl 29 | −0.0137 0.0033 −0.0142 | 2.03 | 11.196 | 11 |
| 46 | Cl 31 | −0.0107 −0.0169 0.0000 | 0.59 | 2.826 | 11 |
| 47 | Cl 31 | −0.0065 0.0107 0.0156 | 1.50 | 8.027 | 11 |
| 48 | Cl 31 | −0.0137 0.0033 −0.0142 | 1.64 | 8.115 | 11 |
| 49 | Cl 33 | −0.0107 −0.0169 0.0000 | 0.35 | 1.216 | 11 |
| 50 | Cl 33 | −0.0065 0.0107 0.0156 | 3.23 | 14.556 | 11 |
| 51 | Cl 33 | −0.0137 0.0033 −0.0142 | 0.40 | 1.651 | 11 |
| 52 | Cl 35 | −0.0107 −0.0169 0.0000 | 0.75 | 4.461 | 11 |
| 53 | Cl 35 | −0.0065 0.0107 0.0156 | 1.41 | 5.395 | 11 |
| 54 | Cl 35 | −0.0137 0.0033 −0.0142 | 0.35 | 2.910 | 11 |
| 55 | Cl 37 | −0.0107 −0.0169 0.0000 | 2.41 | 10.641 | 11 |
| 56 | Cl 37 | −0.0065 0.0107 0.0156 | 0.29 | 2.131 | 11 |
| 57 | Cl 37 | −0.0137 0.0033 −0.0142 | 1.07 | 4.712 | 11 |
| 58 | Cl 39 | −0.0107 −0.0169 0.0000 | 1.45 | 8.410 | 11 |
| 59 | Cl 39 | −0.0065 0.0107 0.0156 | 0.77 | 2.654 | 11 |
| 60 | Cl 39 | −0.0137 0.0033 −0.0142 | 0.68 | 6.027 | 11 |
| 61 | Cl 41 | −0.0107 −0.0169 0.0000 | 1.17 | 4.218 | 11 |
| 62 | Cl 41 | −0.0065 0.0107 0.0156 | 0.54 | 4.449 | 11 |
| 63 | Cl 41 | −0.0137 0.0033 −0.0142 | 0.69 | 3.138 | 11 |
| 64 | Cl 43 | −0.0107 −0.0169 0.0000 | 0.57 | 2.944 | 11 |
| 65 | Cl 43 | −0.0065 0.0107 0.0156 | 1.85 | 10.742 | 11 |
| 66 | Cl 43 | −0.0137 0.0033 −0.0142 | 0.22 | 1.550 | 11 |
| 67 | Cl 45 | −0.0107 −0.0169 0.0000 | 2.89 | 13.492 | 11 |
| 68 | Cl 45 | −0.0065 0.0107 0.0156 | 0.43 | 1.675 | 11 |
| 69 | Cl 45 | −0.0137 0.0033 −0.0142 | 0.38 | 1.588 | 11 |
| 70 | Cl 47 | −0.0107 −0.0169 0.0000 | 0.65 | 2.876 | 11 |
| 71 | Cl 47 | −0.0065 0.0107 0.0156 | 1.33 | 7.133 | 12 |
| 72 | Cl 47 | −0.0137 0.0033 −0.0142 | 2.31 | 11.295 | 11 |
| 73 | Cl 49 | −0.0107 −0.0169 0.0000 | 1.92 | 8.683 | 11 |
| 74 | Cl 49 | −0.0065 0.0107 0.0156 | 0.59 | 2.926 | 11 |
| 75 | Cl 49 | −0.0137 0.0033 −0.0142 | 1.35 | 6.091 | 11 |
| 76 | Cl 51 | −0.0107 −0.0169 0.0000 | 2.14 | 11.774 | 11 |
| 77 | Cl 51 | −0.0065 0.0107 0.0156 | 0.49 | 2.174 | 11 |
| 78 | Cl 51 | −0.0137 0.0033 −0.0142 | 0.86 | 4.583 | 11 |
| 79 | Bi 53 | −0.0107 −0.0169 0.0000 | 1.02 | 6.490 | 10 |
| 80 | Bi 53 | −0.0065 0.0107 0.0156 | 0.97 | 6.230 | 11 |
| 81 | Bi 53 | −0.0137 0.0033 −0.0142 | 1.44 | 6.982 | 11 |
| 82 | Bi 55 | −0.0107 −0.0169 0.0000 | 1.34 | 5.852 | 11 |
| 83 | Bi 55 | −0.0065 0.0107 0.0156 | 1.25 | 5.938 | 11 |
| 84 | Bi 55 | −0.0137 0.0033 −0.0142 | 1.52 | 6.688 | 12 |
| 85 | Al 1 | 0.0107 0.0169 −0.0000 | 2.74 | 14.214 | 11 |
| 86 | Al 1 | 0.0065 −0.0107 −0.0156 | 3.39 | 17.494 | 11 |
| 87 | Al 1 | 0.0137 −0.0033 0.0142 | 2.67 | 13.825 | 11 |
| 88 | Al 3 | 0.0107 0.0169 −0.0000 | 2.61 | 13.506 | 11 |
| 89 | Al 3 | 0.0065 −0.0107 −0.0156 | 4.20 | 19.700 | 11 |
| 90 | Al 3 | 0.0137 −0.0033 0.0142 | 3.22 | 16.306 | 10 |
| 91 | Al 5 | 0.0107 0.0169 −0.0000 | 2.46 | 12.549 | 11 |
| 92 | Al 5 | 0.0065 −0.0107 −0.0156 | 4.32 | 21.221 | 10 |
| 93 | Al 5 | 0.0137 −0.0033 0.0142 | 3.06 | 16.162 | 11 |
| 94 | Al 7 | 0.0107 0.0169 −0.0000 | 2.82 | 13.117 | 11 |
| 95 | Al 7 | 0.0065 −0.0107 −0.0156 | 4.07 | 20.355 | 12 |
| 96 | Al 7 | 0.0137 −0.0033 0.0142 | 2.77 | 13.360 | 11 |
| 97 | Al 9 | 0.0107 0.0169 −0.0000 | 3.45 | 16.713 | 11 |
| 98 | Al 9 | 0.0065 −0.0107 −0.0156 | 3.42 | 16.933 | 10 |
| 99 | Al 9 | 0.0137 −0.0033 0.0142 | 2.51 | 12.745 | 11 |
| 100 | Cl 11 | 0.0107 0.0169 −0.0000 | 1.48 | 6.773 | 11 |
| 101 | Cl 11 | 0.0065 −0.0107 −0.0156 | 0.29 | 1.808 | 11 |
| 102 | Cl 11 | 0.0137 −0.0033 0.0142 | 1.47 | 7.015 | 11 |
| 103 | Cl 13 | 0.0107 0.0169 −0.0000 | 0.26 | 1.150 | 11 |
| 104 | Cl 13 | 0.0065 −0.0107 −0.0156 | 2.94 | 14.264 | 11 |
| 105 | Cl 13 | 0.0137 −0.0033 0.0142 | 0.29 | 1.578 | 11 |
| 106 | Cl 15 | 0.0107 0.0169 −0.0000 | 0.89 | 4.129 | 11 |
| 107 | Cl 15 | 0.0065 −0.0107 −0.0156 | 2.35 | 11.964 | 11 |
| 108 | Cl 15 | 0.0137 −0.0033 0.0142 | 0.34 | 1.666 | 11 |
| 109 | Cl 17 | 0.0107 0.0169 −0.0000 | 1.89 | 9.140 | 11 |
| 110 | Cl 17 | 0.0065 −0.0107 −0.0156 | 1.74 | 8.855 | 11 |
| 111 | Cl 17 | 0.0137 −0.0033 0.0142 | 1.06 | 5.556 | 11 |
| 112 | Cl 19 | 0.0107 0.0169 −0.0000 | 0.41 | 2.049 | 11 |
| 113 | Cl 19 | 0.0065 −0.0107 −0.0156 | 2.45 | 13.050 | 11 |
| 114 | Cl 19 | 0.0137 −0.0033 0.0142 | 0.07 | 1.169 | 11 |
| 115 | Cl 21 | 0.0107 0.0169 −0.0000 | 0.84 | 5.194 | 11 |
| 116 | Cl 21 | 0.0065 −0.0107 −0.0156 | 1.08 | 3.130 | 11 |
| 117 | Cl 21 | 0.0137 −0.0033 0.0142 | 1.65 | 10.240 | 11 |
| 118 | Cl 23 | 0.0107 0.0169 −0.0000 | 1.38 | 7.086 | 11 |
| 119 | Cl 23 | 0.0065 −0.0107 −0.0156 | 0.47 | 2.532 | 11 |
| 120 | Cl 23 | 0.0137 −0.0033 0.0142 | 1.68 | 8.254 | 11 |
| 121 | Cl 25 | 0.0107 0.0169 −0.0000 | 1.37 | 5.382 | 11 |
| 122 | Cl 25 | 0.0065 −0.0107 −0.0156 | 0.25 | 4.338 | 11 |
| 123 | Cl 25 | 0.0137 −0.0033 0.0142 | 2.19 | 8.811 | 11 |
| 124 | Cl 27 | 0.0107 0.0169 −0.0000 | 1.50 | 7.731 | 11 |
| 125 | Cl 27 | 0.0065 −0.0107 −0.0156 | 1.80 | 8.724 | 11 |
| 126 | Cl 27 | 0.0137 −0.0033 0.0142 | 1.13 | 5.834 | 11 |
| 127 | Cl 29 | 0.0107 0.0169 −0.0000 | 0.76 | 3.217 | 11 |
| 128 | Cl 29 | 0.0065 −0.0107 −0.0156 | 1.33 | 7.150 | 11 |
| 129 | Cl 29 | 0.0137 −0.0033 0.0142 | 2.33 | 10.588 | 12 |
| 130 | Cl 31 | 0.0107 0.0169 −0.0000 | 0.56 | 2.912 | 11 |
| 131 | Cl 31 | 0.0065 −0.0107 −0.0156 | 1.66 | 7.761 | 11 |
| 132 | Cl 31 | 0.0137 −0.0033 0.0142 | 1.67 | 8.413 | 11 |
| 133 | Cl 33 | 0.0107 0.0169 −0.0000 | 0.13 | 1.184 | 11 |
| 134 | Cl 33 | 0.0065 −0.0107 −0.0156 | 2.81 | 15.637 | 11 |
| 135 | Cl 33 | 0.0137 −0.0033 0.0142 | 0.25 | 1.604 | 11 |
| 136 | Cl 35 | 0.0107 0.0169 −0.0000 | 1.04 | 4.507 | 11 |
| 137 | Cl 35 | 0.0065 −0.0107 −0.0156 | 0.69 | 5.099 | 11 |
| 138 | Cl 35 | 0.0137 −0.0033 0.0142 | 0.81 | 2.882 | 11 |
| 139 | Cl 37 | 0.0107 0.0169 −0.0000 | 1.98 | 11.323 | 11 |
| 140 | Cl 37 | 0.0065 −0.0107 −0.0156 | 0.57 | 2.149 | 11 |
| 141 | Cl 37 | 0.0137 −0.0033 0.0142 | 0.82 | 4.723 | 11 |
| 142 | Cl 39 | 0.0107 0.0169 −0.0000 | 1.86 | 8.164 | 10 |
| 143 | Cl 39 | 0.0065 −0.0107 −0.0156 | 0.27 | 2.594 | 11 |
| 144 | Cl 39 | 0.0137 −0.0033 0.0142 | 1.73 | 6.000 | 11 |
| 145 | Cl 41 | 0.0107 0.0169 −0.0000 | 0.51 | 4.171 | 11 |
| 146 | Cl 41 | 0.0065 −0.0107 −0.0156 | 1.28 | 4.677 | 11 |
| 147 | Cl 41 | 0.0137 −0.0033 0.0142 | 0.56 | 3.131 | 11 |
| 148 | Cl 43 | 0.0107 0.0169 −0.0000 | 0.62 | 2.988 | 11 |
| 149 | Cl 43 | 0.0065 −0.0107 −0.0156 | 2.33 | 10.158 | 11 |
| 150 | Cl 43 | 0.0137 −0.0033 0.0142 | 0.39 | 1.503 | 11 |
| 151 | Cl 45 | 0.0107 0.0169 −0.0000 | 2.74 | 14.668 | 10 |
| 152 | Cl 45 | 0.0065 −0.0107 −0.0156 | 0.25 | 1.686 | 11 |
| 153 | Cl 45 | 0.0137 −0.0033 0.0142 | 0.26 | 1.617 | 11 |
| 154 | Cl 47 | 0.0107 0.0169 −0.0000 | 0.50 | 2.836 | 11 |
| 155 | Cl 47 | 0.0065 −0.0107 −0.0156 | 1.48 | 6.916 | 11 |
| 156 | Cl 47 | 0.0137 −0.0033 0.0142 | 2.35 | 12.039 | 12 |
| 157 | Cl 49 | 0.0107 0.0169 −0.0000 | 1.61 | 8.930 | 11 |
| 158 | Cl 49 | 0.0065 −0.0107 −0.0156 | 0.60 | 3.007 | 11 |
| 159 | Cl 49 | 0.0137 −0.0033 0.0142 | 1.10 | 6.143 | 12 |
| 160 | Cl 51 | 0.0107 0.0169 −0.0000 | 2.42 | 11.039 | 11 |
| 161 | Cl 51 | 0.0065 −0.0107 −0.0156 | 0.39 | 2.183 | 11 |
| 162 | Cl 51 | 0.0137 −0.0033 0.0142 | 0.97 | 4.544 | 11 |
| 163 | Bi 53 | 0.0107 0.0169 −0.0000 | 1.53 | 6.232 | 11 |
| 164 | Bi 53 | 0.0065 −0.0107 −0.0156 | 1.53 | 6.264 | 11 |
| 165 | Bi 53 | 0.0137 −0.0033 0.0142 | 1.34 | 6.900 | 12 |
| 166 | Bi 55 | 0.0107 0.0169 −0.0000 | 1.03 | 5.984 | 12 |
| 167 | Bi 55 | 0.0065 −0.0107 −0.0156 | 1.16 | 6.096 | 11 |
| 168 | Bi 55 | 0.0137 −0.0033 0.0142 | 1.18 | 6.786 | 11 |

## The run that the report quotes

```
DAV:   4    -0.629928888030E+03    0.62697E-03   -0.23660E-02   760   0.497E-01    0.518E-01
DAV:   5    -0.629929068038E+03   -0.18001E-03   -0.33913E-03   696   0.142E-01    0.317E-01
DAV:   6    -0.629929194073E+03   -0.12603E-03   -0.61673E-04   784   0.724E-02    0.184E-01
DAV:   7    -0.629929339201E+03   -0.14513E-03   -0.15697E-04   632   0.330E-02    0.340E-02
DAV:   8    -0.629929308511E+03    0.30690E-04   -0.15224E-05   640   0.150E-02    0.343E-02
DAV:   9    -0.629929318872E+03   -0.10361E-04   -0.17928E-05   592   0.117E-02    0.995E-03
DAV:  10    -0.629929319196E+03   -0.32369E-06   -0.37218E-06   416   0.727E-03
   1 F= -.62992932E+03 E0= -.62992932E+03  d E =-.219575E-71
```

```
  FREE ENERGIE OF THE ION-ELECTRON SYSTEM (eV)
  ---------------------------------------------------
  free  energy   TOTEN  =      -629.92931920 eV

  energy  without entropy=     -629.92931920  energy(sigma->0) =     -629.92931920
 POSITION                                       TOTAL-FORCE (eV/Angst)
 -----------------------------------------------------------------------------------
     -8.76050     -2.42855      5.84598         0.012031      0.003314     -0.005659
     -8.62146     -0.24002     -3.74169         0.009531     -0.004736     -0.004126
    -10.50507     -5.25653     -4.83861        -0.004366      0.005657      0.007088
     -5.10218      1.27239      4.72785        -0.004589      0.005500      0.009503
    -10.19402      0.71726      2.18082         0.003474     -0.002772      0.007664
    -10.05498      2.90580     -7.40686         0.005007      0.000892      0.004824
    -11.92020     -2.09143     -8.60718        -0.011753     -0.005669     -0.000440
     -6.51731      4.43748      0.95928         0.003548      0.010236     -0.008302
    -14.09387     -2.28826     -1.42412         0.150508      0.328623     -0.060643
     -4.69255     -2.30127     -1.41966        -0.000657     -0.003075      0.001792
     -8.45334     -1.81476     -2.36926        -0.003100     -0.005066     -0.001231
    -12.30201      6.93258     -2.39497        -0.003066     -0.010174      0.001824
     -8.81441     -0.20843      0.93016        -0.000696     -0.000455      0.002142
     -8.67537      1.98010     -8.65752        -0.001829     -0.000630      0.003146
    -14.84060     -0.68265     -0.16650         0.019217     -0.062669     -0.039709
     -5.45001     -0.71254     -0.16200        -0.002561     -0.001386      0.001999
     -6.61335      2.59724     -0.16810        -0.001801     -0.009232     -0.000114
    -16.00394      2.62713     -0.17260         0.002483     -0.006130      0.000557
    -13.40860     -1.74457     -7.19928         0.010506     -0.006247      0.000316
     -8.00572      4.78435      2.36718         0.006479     -0.007940      0.000635
    -13.90522      4.40073      1.78846         0.007218      0.009959      0.027293
    -10.05656     -4.34660      1.81417         0.008557      0.005514      0.028846
    -11.98498     -2.67076     -0.56136        -0.038258     -0.013329     -0.003219
     -2.59439     -2.70064     -0.55686         0.002041      0.002573     -0.003002
    -10.70345     -0.07811     -4.54127        -0.004789     -0.012682     -0.030605
    -10.84249     -2.26664      5.04641        -0.004351     -0.016181     -0.031373
     -8.61786      1.60929     -2.55205         0.002111      0.007238      0.006617
     -8.75690     -0.57924      7.03562         0.000232      0.003337      0.004390
     -9.32721      3.23473     -5.41645        -0.005412     -0.001664     -0.004250
     -9.46625      1.04619      4.17122        -0.005708     -0.001352     -0.005312
    -13.90265     -1.71645     -3.41802        -0.017630     -0.030809      0.079270
     -8.49976      4.81246      6.14844        -0.002104      0.003152      0.001798
    -11.92362     -4.47406     -3.53749         0.013538     -0.002024     -0.008223
     -6.52073      2.05486      6.02896         0.013876     -0.002001     -0.008900
     -2.32012      0.50543     -1.30800        -0.001374     -0.007967     -0.016405
    -11.71071      0.53532     -1.31250        -0.000300     -0.001444     -0.020068
    -12.09696     -0.32818      2.17653         0.007183      0.012217      0.003837
     -2.70637     -0.35807      2.18103         0.005100      0.009896      0.004079
    -10.86395      2.69340      1.44207        -0.014230      0.001923     -0.020606
     -7.01529     -6.05394      1.46778        -0.017698     -0.001302     -0.021794
     -9.01921     -5.11484     -1.37640        -0.000477      0.019203      0.009426
    -12.86787      3.63250     -1.40212         0.002035      0.024571      0.006499
     -7.45886     -2.36100      4.20760        -0.012756      0.006507      0.006777
     -7.31982     -0.17247     -5.38007        -0.012010      0.007220      0.006679
     -9.56335      4.61713     -1.12270        -0.110955     -0.208295      0.037956
     -5.71469     -4.13021     -1.09698         0.008627      0.001537     -0.003405
    -11.27587     -5.44350     -6.82440        -0.000521      0.004722      0.001871
     -5.87299      1.08542      2.74206        -0.001125      0.004391      0.000367
     -9.85088     -7.24834     -4.14664         0.009859      0.002371      0.001748
    -13.69954      1.49900     -4.17236         0.012549      0.003134      0.002680
     -8.61780     -4.20831     -4.85623        -0.003764     -0.005879     -0.000094
     -3.21491      2.32061      4.71023        -0.003334     -0.005272     -0.000577
    -11.38529      0.11051      6.34020        -0.015399     -0.005943      0.015533
    -11.24625      2.29905     -3.24748        -0.028397     -0.025674      0.010291
    -13.30539      1.83192      0.48391         0.004540     -0.018084     -0.001709
     -3.91480      1.80203      0.48841         0.014760      0.002393      0.002318
 -----------------------------------------------------------------------------------
    total drift:                                0.000810     -0.003455     -0.000234
```

## Frequencies at the wave vectors that the supercell holds, in THz

(0.500, 0.500, 0.500): 0.66 0.71 0.81 0.94 1.08 1.18 1.23 1.25 1.43 1.47 1.60 1.62 1.74 1.80 1.81 1.93 2.04 2.12 2.20 2.30 2.37 2.53 2.55 2.60 2.69 2.80 2.87 2.96 3.03 3.21 3.24 3.30 3.35 3.47 3.49 3.72 3.77 3.85 3.96 4.03 4.09 4.28 4.56 4.67 4.82 4.92 4.98 5.02 5.13 5.24 5.32 5.40 5.47 5.64 5.69 5.84 6.15 6.23 6.36 6.51 6.63 6.90 7.61 7.72 9.19 10.09 10.18 10.29 10.52 11.43 12.05 12.73 13.04 13.25 13.81 14.56 14.67 15.07 15.30 16.83 17.01 17.07 17.28 17.73

Further known sources of error: the phonons' missing dipole–dipole term.
